# Searches of neighbouring compositions: Na2Li2TiSiF12

DFT here is VASP in r²SCAN+rVV10. “The potential” is a learned interatomic potential.

Na3LiTiSiF12, as DFT relaxed it:
P1; a 4.992, b 8.724, c 9.976, α 90.1, β 90.1, γ 90.1
Na 0.248 0.113 0.633
Na 0.749 0.873 0.384
Na 0.245 0.505 0.378
Na 0.250 0.128 0.117
Na 0.746 0.888 0.866
Na 0.252 0.496 0.871
Li 0.750 0.507 0.629
Li 0.742 0.492 0.121
Ti 0.734 0.247 0.376
Ti 0.240 0.751 0.123
Si 0.255 0.746 0.628
Si 0.760 0.255 0.873
F 0.055 0.606 0.695
F 0.449 0.885 0.561
F 0.888 0.407 0.481
F 0.571 0.090 0.283
F 0.454 0.608 0.556
F 0.061 0.740 0.490
F 0.028 0.269 0.265
F 0.567 0.390 0.259
F 0.063 0.882 0.700
F 0.461 0.728 0.272
F 0.901 0.100 0.480
F 0.439 0.273 0.488
F 0.015 0.602 0.205
F 0.440 0.902 0.040
F 0.904 0.390 0.977
F 0.617 0.123 0.773
F 0.460 0.598 0.044
F 0.017 0.728 0.976
F 0.034 0.267 0.774
F 0.622 0.400 0.778
F 0.044 0.906 0.204
F 0.451 0.734 0.765
F 0.900 0.114 0.964
F 0.486 0.263 0.971
Na has 6 or 8 F at 2.20–2.58 Å; Li has 4 F at 1.85–1.88 Å; Ti has 6 F at 1.85–1.91 Å; Si has 6 F at 1.68–1.72 Å.

The relaxation of Na3LiTiSiF12 on the coarser k-mesh, printed by the script:
step   energy/eV  volume/Å³  force/(eV/Å)  pressure/GPa  cycles
   1  -266.43935    441.059        0.3978         0.846      13
   2  -266.44952    432.297        0.4082         1.741      12
   3  -266.49981    434.453        0.0254         0.079      15

VASP's OSZICAR for Na3LiTiSiF12, on the final 5×3×3 k-mesh:
       N       E                     dE             d eps       ncg     rms          rms(c)
DAV:   1    -0.267393379015E+03   -0.26739E+03   -0.54611E+00 12976   0.249E+01    0.580E+00
DAV:   2    -0.266529376322E+03    0.86400E+00   -0.16711E+00 13464   0.159E+01    0.282E+00
DAV:   3    -0.266509112996E+03    0.20263E-01   -0.20889E-01 13768   0.458E+00    0.172E+00
DAV:   4    -0.266504107405E+03    0.50056E-02   -0.82139E-02 14928   0.260E+00    0.411E-01
DAV:   5    -0.266501736487E+03    0.23709E-02   -0.20856E-02 13368   0.141E+00    0.167E-01
DAV:   6    -0.266501435647E+03    0.30084E-03   -0.38148E-03 14296   0.465E-01    0.842E-02
DAV:   7    -0.266501130057E+03    0.30559E-03   -0.59907E-04 13504   0.306E-01    0.362E-02
DAV:   8    -0.266500878250E+03    0.25181E-03   -0.37039E-04 13720   0.246E-01    0.305E-02
DAV:   9    -0.266500862609E+03    0.15641E-04   -0.22172E-04 11416   0.134E-01    0.108E-02
DAV:  10    -0.266500874308E+03   -0.11699E-04   -0.45922E-05  7432   0.431E-02    0.631E-03
DAV:  11    -0.266500882323E+03   -0.80159E-05   -0.89679E-06  5712   0.376E-02
   1 F= -.26650088E+03 E0= -.26650088E+03  d E =-.235590E-23

NaLi3Si2F12, as DFT relaxed it:
P21; a 8.269, b 4.608, c 9.584, α 90.0, β 90.3, γ 90.0
Na 2a 0.066 0.249 0.149
Li 2a 0.442 0.743 0.645
Li 2a 0.892 0.755 0.404
Li 2a 0.609 0.257 0.906
Si 2a 0.736 0.755 0.134
Si 2a 0.252 0.742 0.380
F 2a 0.381 0.508 0.303
F 2a 0.592 0.550 0.052
F 2a 0.273 0.038 0.724
F 2a 0.252 0.475 0.009
F 2a 0.888 0.474 0.551
F 2a 0.248 0.930 0.228
F 2a 0.875 0.956 0.218
F 2a 0.584 0.965 0.196
F 2a 0.404 0.947 0.443
F 2a 0.909 0.041 0.673
F 2a 0.118 0.048 0.938
F 2a 0.259 0.550 0.531
Na has 6 F at 2.18–2.30 Å; Li has 5 or 6 F at 1.91–2.18 Å; Si has 6 F at 1.68–1.71 Å.

The relaxation of NaLi3Si2F12 on the coarser k-mesh, printed by the script:
step   energy/eV  volume/Å³  force/(eV/Å)  pressure/GPa  cycles
   1  -255.59477    367.268         0.403         1.514      11
   2   -255.5838     359.97        0.4176         2.643       9
   3  -255.64911    365.097        0.0494        -0.083      13
   4  -255.63398     364.52        0.1176        -0.404      12
   5  -255.65461    365.179        0.0188        -0.106      12

VASP's OSZICAR for NaLi3Si2F12, on the final 5×3×3 k-mesh:
       N       E                     dE             d eps       ncg     rms          rms(c)
DAV:   1    -0.255680753826E+03   -0.25568E+03   -0.52358E+00  6320   0.177E+01    0.366E+00
DAV:   2    -0.255675357917E+03    0.53959E-02   -0.75477E-01  6816   0.773E+00    0.326E+00
DAV:   3    -0.255659666565E+03    0.15691E-01   -0.52355E-02  7216   0.200E+00    0.157E+00
DAV:   4    -0.255655978448E+03    0.36881E-02   -0.17461E-02  8192   0.123E+00    0.276E-01
DAV:   5    -0.255655588971E+03    0.38948E-03   -0.68990E-03  7408   0.572E-01    0.237E-01
DAV:   6    -0.255655297495E+03    0.29148E-03   -0.12198E-03  5952   0.284E-01    0.717E-02
DAV:   7    -0.255655183094E+03    0.11440E-03   -0.13228E-04  7056   0.143E-01    0.312E-02
DAV:   8    -0.255655066663E+03    0.11643E-03   -0.27386E-05  4872   0.207E-01    0.190E-02
DAV:   9    -0.255655069795E+03   -0.31319E-05   -0.34271E-04  7080   0.958E-02    0.286E-02
DAV:  10    -0.255655059202E+03    0.10593E-04   -0.82035E-05  5752   0.100E-01
   1 F= -.25565506E+03 E0= -.25565506E+03  d E =-.116019E-23

Na4TiSiF12, as DFT relaxed it:
P21; a 8.946, b 4.955, c 10.348, α 90.0, β 90.0, γ 90.0
Na 2a 0.945 0.740 0.143
Na 2a 0.568 0.245 0.656
Na 2a 0.111 0.242 0.398
Na 2a 0.394 0.732 0.912
Ti 2a 0.749 0.248 0.371
Si 2a 0.750 0.754 0.878
F 2a 0.390 0.534 0.715
F 2a 0.124 0.446 0.203
F 2a 0.391 0.459 0.173
F 2a 0.096 0.524 0.688
F 2a 0.901 0.462 0.443
F 2a 0.620 0.566 0.955
F 2a 0.888 0.552 0.935
F 2a 0.603 0.467 0.445
F 2a 0.228 0.449 0.988
F 2a 0.264 0.544 0.477
F 2a 0.758 0.462 0.222
F 2a 0.731 0.557 0.745
Na has 6 F at 2.16–2.46 Å; Ti has 6 F at 1.86–1.88 Å; Si has 6 F at 1.69–1.70 Å.

The relaxation of Na4TiSiF12 on the coarser k-mesh, printed by the script:
step   energy/eV  volume/Å³  force/(eV/Å)  pressure/GPa  cycles
   1  -264.39854    468.397        0.3868         0.641      12
   2  -264.41735    459.089         0.401         1.437      12
   3  -264.46259    458.667        0.0232         0.121      11

VASP's OSZICAR for Na4TiSiF12, on the final 5×3×3 k-mesh:
       N       E                     dE             d eps       ncg     rms          rms(c)
DAV:   1    -0.265349753645E+03   -0.26535E+03   -0.54160E+00  8448   0.233E+01    0.562E+00
DAV:   2    -0.264482074888E+03    0.86768E+00   -0.15459E+00  8856   0.142E+01    0.259E+00
DAV:   3    -0.264467422085E+03    0.14653E-01   -0.22139E-01  8880   0.449E+00    0.150E+00
DAV:   4    -0.264464856899E+03    0.25652E-02   -0.63358E-02  9656   0.190E+00    0.327E-01
DAV:   5    -0.264463242638E+03    0.16143E-02   -0.13322E-02  8648   0.108E+00    0.114E-01
DAV:   6    -0.264462882603E+03    0.36004E-03   -0.14745E-03  8976   0.257E-01    0.428E-02
DAV:   7    -0.264462651489E+03    0.23111E-03   -0.18116E-04  8708   0.175E-01    0.329E-02
DAV:   8    -0.264462478620E+03    0.17287E-03   -0.56998E-05  5648   0.957E-02    0.190E-02
DAV:   9    -0.264462445976E+03    0.32644E-04   -0.11596E-04  7112   0.793E-02    0.701E-03
DAV:  10    -0.264462467320E+03   -0.21344E-04   -0.10813E-05  4016   0.365E-02    0.266E-03
DAV:  11    -0.264462476560E+03   -0.92404E-05   -0.37420E-06  3864   0.292E-02
   1 F= -.26446248E+03 E0= -.26446248E+03  d E =-.812179E-11

Na2TiF6, as DFT relaxed it:
P42/mnm; a 4.925, b 4.925, c 9.733, α 90.0, β 90.0, γ 90.0
Na 4e 0.000 0.000 0.336
Ti 2a 0.000 0.000 0.000
F 4f 0.231 0.769 0.500
F 8j 0.684 0.684 0.640
Na has 6 F at 2.21–2.29 Å; Ti has 6 F at 1.87 Å.

The relaxation of Na2TiF6 on the coarser k-mesh, printed by the script:
step   energy/eV  volume/Å³  force/(eV/Å)  pressure/GPa  cycles
   1  -139.61106    241.884        0.0304        -0.811      11
   2  -139.62894    237.079        0.0398         0.096      11
   3  -139.63178    236.109        0.0028         0.114      11

VASP's OSZICAR for Na2TiF6, on the final 5×5×3 k-mesh:
       N       E                     dE             d eps       ncg     rms          rms(c)
DAV:   1    -0.140596095249E+03   -0.14060E+03   -0.28829E+00  3616   0.289E+01    0.536E+00
DAV:   2    -0.139648998610E+03    0.94710E+00   -0.15922E+00  3736   0.202E+01    0.164E+00
DAV:   3    -0.139632971284E+03    0.16027E-01   -0.16895E-01  3612   0.482E+00    0.488E-01
DAV:   4    -0.139632719156E+03    0.25213E-03   -0.37076E-02  4224   0.174E+00    0.200E-01
DAV:   5    -0.139632370028E+03    0.34913E-03   -0.64132E-03  3536   0.956E-01    0.124E-01
DAV:   6    -0.139631788601E+03    0.58143E-03   -0.73263E-04  3536   0.312E-01    0.405E-02
DAV:   7    -0.139631777711E+03    0.10890E-04   -0.20429E-04  3628   0.128E-01    0.132E-02
DAV:   8    -0.139631752381E+03    0.25330E-04   -0.49077E-05  2904   0.679E-02    0.887E-03
DAV:   9    -0.139631721372E+03    0.31010E-04   -0.49025E-06  1500   0.346E-02    0.233E-03
DAV:  10    -0.139631720137E+03    0.12344E-05   -0.23188E-06  1512   0.209E-02
   1 F= -.13963172E+03 E0= -.13963172E+03  d E =-.173201E-27

Li2TiF6, as DFT relaxed it:
P-31m; a 4.826, b 4.826, c 4.410, α 90.0, β 90.0, γ 120.0
Li 2d 0.333 0.667 0.500
Ti 1a 0.000 0.000 0.000
F 6k 0.000 0.317 0.247
Li has 6 F at 1.99 Å; Ti has 6 F at 1.88 Å.

The relaxation of Li2TiF6 on the coarser k-mesh, printed by the script:
step  energy/eV  volume/Å³  force/(eV/Å)  pressure/GPa  cycles
   1  -71.79476     90.322        0.0087        -1.191      11
   2   -71.7988     88.527        0.0162           0.2      11
   3  -71.79914     88.941        0.0027        -0.166      13

VASP's OSZICAR for Li2TiF6, on the final 5×6×6 k-mesh:
       N       E                     dE             d eps       ncg     rms          rms(c)
DAV:   1    -0.723098369971E+02   -0.72310E+02   -0.27742E+00  4072   0.304E+01    0.496E+00
DAV:   2    -0.719363238029E+02    0.37351E+00   -0.15013E+00  4220   0.328E+01    0.258E+00
DAV:   3    -0.718026220654E+02    0.13370E+00   -0.16157E-01  4176   0.893E+00    0.791E-01
DAV:   4    -0.718046107800E+02   -0.19887E-02   -0.62921E-02  4300   0.442E+00    0.570E-01
DAV:   5    -0.717990788394E+02    0.55319E-02   -0.14406E-02  4200   0.267E+00    0.806E-02
DAV:   6    -0.717992382822E+02   -0.15944E-03   -0.85770E-04  4424   0.567E-01    0.540E-02
DAV:   7    -0.717992449349E+02   -0.66527E-05   -0.80174E-05  4104   0.214E-01    0.124E-02
DAV:   8    -0.717992403661E+02    0.45689E-05   -0.15867E-05  4020   0.531E-02    0.570E-03
DAV:   9    -0.717992350290E+02    0.53370E-05   -0.21675E-06  2464   0.351E-02    0.311E-03
DAV:  10    -0.717992407146E+02   -0.56856E-05   -0.68912E-07  1704   0.154E-02    0.815E-04
DAV:  11    -0.717992410447E+02   -0.33011E-06   -0.34970E-07  1624   0.919E-03
   1 F= -.71799241E+02 E0= -.71799241E+02  d E =-.649599E-64

The lowest states of the two searches for Na3LiTiSiF12, in the potential:
group  atoms  Å³/atom  meV/atom
P1        36    12.25       0.0
P1        36    12.27       0.6
P2        18    12.27       0.6
P2        18    12.27       0.6
P-4       36    12.28       0.7
P21       36    12.21       2.2
P1        36    12.22       4.4
P1        36    12.23       4.6
P1        36    12.27       5.2
P1        36    12.30       5.2
P21       36    12.22       5.3
P21       36    12.21       5.3

The lowest of them:
P1; a 5.012, b 8.777, c 10.026, α 90.1, β 90.1, γ 90.0
Na 0.248 0.113 0.633
Na 0.749 0.873 0.385
Na 0.245 0.506 0.379
Na 0.249 0.127 0.116
Na 0.745 0.888 0.865
Na 0.252 0.494 0.870
Li 0.752 0.506 0.629
Li 0.742 0.493 0.121
Ti 0.736 0.249 0.376
Ti 0.241 0.750 0.123
Si 0.254 0.746 0.628
Si 0.758 0.256 0.873
F 0.055 0.607 0.695
F 0.446 0.882 0.562
F 0.887 0.407 0.481
F 0.576 0.094 0.281
F 0.452 0.608 0.560
F 0.063 0.738 0.491
F 0.029 0.267 0.267
F 0.575 0.394 0.262
F 0.062 0.880 0.698
F 0.460 0.730 0.270
F 0.897 0.102 0.480
F 0.442 0.271 0.486
F 0.021 0.599 0.202
F 0.439 0.900 0.041
F 0.899 0.390 0.975
F 0.617 0.124 0.774
F 0.458 0.598 0.045
F 0.019 0.730 0.977
F 0.030 0.266 0.776
F 0.624 0.398 0.777
F 0.044 0.901 0.203
F 0.445 0.736 0.765
F 0.896 0.118 0.965
F 0.486 0.263 0.969
Na has 6 or 8 F at 2.22–2.62 Å; Li has 4 F at 1.85–1.89 Å; Ti has 6 F at 1.84–1.90 Å; Si has 6 F at 1.67–1.71 Å.

The lowest states of the two searches for NaLi3TiSiF12, in the potential:
group  atoms  Å³/atom  meV/atom
P21       36    10.79       0.0
P21       36    10.80       1.3
P1        36    10.74       1.8
P1        36    10.77       2.5
P1        36    10.78       2.5
P2        18    10.77       2.7
P2        18    10.77       2.7
P2        18    10.33       6.8
P2        36    10.77       7.0
P1        36    10.78       7.8
P1        36    10.88       8.4
P3        18    10.73       8.8

The lowest of them:
P21; a 9.366, b 4.854, c 9.694, α 90.0, β 118.3, γ 90.0
Na 2a 0.182 0.640 0.611
Li 2a 0.096 0.640 0.948
Li 2a 0.292 0.130 0.373
Li 2a 0.607 0.621 0.971
Ti 2a 0.514 0.139 0.746
Si 2a 0.998 0.635 0.239
F 2a 0.826 0.789 0.100
F 2a 0.167 0.484 0.375
F 2a 0.700 0.295 0.913
F 2a 0.320 0.013 0.584
F 2a 0.035 0.268 0.620
F 2a 0.901 0.420 0.763
F 2a 0.630 0.829 0.752
F 2a 0.971 0.996 0.905
F 2a 0.889 0.353 0.228
F 2a 0.552 0.320 0.603
F 2a 0.410 0.440 0.776
F 2a 0.473 0.955 0.898
Na has 6 F at 2.20–2.35 Å; Li has 5 or 6 F at 1.90–2.14 Å; Ti has 6 F at 1.82–1.91 Å; Si has 6 F at 1.67–1.70 Å.

The lowest states of the two searches for Li4TiSiF12, in the potential:
group   atoms  Å³/atom  meV/atom
Pmn21      36     9.84       0.0
P21/c      36     9.84       0.1
P21/c      36     9.84       0.1
P-421m     36     9.85       1.1
Cmmm       18     9.86       1.8
Cmmm       18     9.86       1.8
I41md      36     9.89       2.8
Pmmm       36     9.89       3.4
P-1        36     9.83       5.7
P2         18    10.03       6.5
P2         18    10.03       6.5
P2         36     9.61       7.7

The lowest of them:
Pmn21; a 8.674, b 9.037, c 4.520, α 90.0, β 90.0, γ 90.0
Li 4b 0.841 0.134 0.503
Li 4b 0.837 0.617 0.497
Ti 2a 0.500 0.125 0.497
Si 2a 0.500 0.623 0.503
F 2a 0.000 0.243 0.742
F 4b 0.141 0.287 0.188
F 2a 0.500 0.981 0.792
F 2a 0.500 0.270 0.202
F 4b 0.343 0.227 0.690
F 4b 0.843 0.973 0.802
F 2a 0.500 0.490 0.765
F 4b 0.860 0.467 0.819
Li has 6 F at 1.97–2.09 Å; Ti has 6 F at 1.85–1.87 Å; Si has 6 F at 1.68–1.69 Å.

The lowest states of the two searches for Na4TiSiF12, in the potential:
group   atoms  Å³/atom  meV/atom
P21        36    13.01       0.0
P21        36    13.01       0.0
P21        36    13.00       0.0
P21        36    13.01       0.0
P21        36    13.02       0.5
P21        36    13.02       0.5
P21        36    12.99       3.2
P21        36    12.99       3.2
P21        36    13.00       3.9
P2         18    13.00       4.0
P2         18    13.00       4.0
P-421m     36    12.69       4.5

The lowest of them:
P21; a 8.977, b 5.018, c 10.398, α 90.0, β 90.1, γ 90.0
Na 2a 0.054 0.258 0.144
Na 2a 0.433 0.753 0.659
Na 2a 0.887 0.752 0.400
Na 2a 0.609 0.265 0.914
Ti 2a 0.250 0.751 0.371
Si 2a 0.251 0.248 0.877
F 2a 0.612 0.463 0.715
F 2a 0.876 0.559 0.200
F 2a 0.611 0.542 0.172
F 2a 0.904 0.474 0.685
F 2a 0.101 0.541 0.444
F 2a 0.382 0.434 0.951
F 2a 0.116 0.451 0.933
F 2a 0.396 0.532 0.439
F 2a 0.770 0.562 0.988
F 2a 0.734 0.449 0.478
F 2a 0.237 0.546 0.222
F 2a 0.269 0.436 0.744
Na has 6 F at 2.17–2.56 Å; Ti has 6 F at 1.85–1.87 Å; Si has 6 F at 1.68–1.69 Å.

The lowest of them:
P-4; a 4.947, b 4.947, c 8.602, α 90.0, β 90.0, γ 90.0
Na 2g 0.000 0.500 0.118
Na 1b 0.000 0.000 0.500
Li 1d 0.500 0.500 0.500
Si 2g 0.500 0.000 0.255
F 4h 0.641 0.193 0.117
F 4h 0.803 0.225 0.736
F 4h 0.801 0.639 0.604
Na has 6 or 8 F at 2.23–2.51 Å; Li has 4 F at 1.87 Å; Si has 6 F at 1.67–1.71 Å.

The lowest states of the two searches for NaLi3Si2F12, in the potential:
group   atoms  Å³/atom  meV/atom
P21        36    10.20       0.0
P21        36    10.23       0.9
P21        36    10.23       1.7
P21        36    10.24       2.0
P1         36    10.23       2.4
P21212     36    10.47       3.0
P21        36    10.23       3.2
P-3        18    10.18       4.5
P21212     36    10.24       6.7
P2         18    10.24       6.8
P312       18    10.24       9.0
P2         36    10.34       9.5

The lowest of them:
P21; a 8.264, b 4.634, c 9.590, α 90.0, β 90.2, γ 90.0
Na 2a 0.066 0.749 0.151
Li 2a 0.443 0.241 0.646
Li 2a 0.891 0.254 0.404
Li 2a 0.610 0.760 0.909
Si 2a 0.735 0.256 0.133
Si 2a 0.252 0.241 0.381
F 2a 0.380 0.007 0.306
F 2a 0.592 0.055 0.052
F 2a 0.274 0.541 0.725
F 2a 0.253 0.974 0.008
F 2a 0.885 0.973 0.551
F 2a 0.249 0.426 0.229
F 2a 0.874 0.452 0.217
F 2a 0.585 0.464 0.196
F 2a 0.404 0.443 0.443
F 2a 0.908 0.544 0.672
F 2a 0.121 0.549 0.938
F 2a 0.257 0.053 0.531
Na has 6 F at 2.19–2.31 Å; Li has 5 or 6 F at 1.92–2.18 Å; Si has 6 F at 1.67–1.70 Å.

The lowest states of the two searches for NaLi3Ti2F12, in the potential:
group   atoms  Å³/atom  meV/atom
P21        36    11.13       0.0
P21        36    11.14       0.0
P21        36    11.14       0.0
P21        36    11.31       0.0
P21        36    11.28       0.4
P21212     36    11.03       0.5
P21        36    11.34       0.6
Pc         36    11.11       0.9
Pc         36    11.12       1.1
P2/c       36    11.13       1.9
P21212     36    11.24       2.0
P21        36    11.29       2.8

The lowest of them:
P21; a 9.352, b 4.689, c 10.238, α 90.0, β 116.8, γ 90.0
Na 2a 0.675 0.497 0.586
Li 2a 0.177 0.499 0.596
Li 2a 0.165 0.002 0.083
Li 2a 0.330 0.498 0.908
Ti 2a 0.494 0.506 0.234
Ti 2a 0.011 0.989 0.755
F 2a 0.875 0.712 0.768
F 2a 0.985 0.190 0.900
F 2a 0.351 0.788 0.228
F 2a 0.146 0.279 0.751
F 2a 0.033 0.785 0.609
F 2a 0.837 0.155 0.596
F 2a 0.325 0.311 0.088
F 2a 0.664 0.706 0.381
F 2a 0.182 0.807 0.906
F 2a 0.363 0.718 0.757
F 2a 0.480 0.191 0.914
F 2a 0.529 0.830 0.615
Na has 6 F at 2.18–2.28 Å; Li has 5 or 6 F at 1.95–2.10 Å; Ti has 6 F at 1.85–1.87 Å.

The lowest states of the two searches for Na2Li4Ti2SiF18, in the potential:
group  atoms  Å³/atom  meV/atom
P1        54    11.19       0.0
P1        54    11.20       0.9
P1        27    11.17       0.9
P1        27    11.17       0.9
P1        54    11.18       1.0
P1        54    11.18       1.3
P1        54    11.14       1.3
P1        54    11.15       1.3
P1        54    11.18       1.4
C2        27    11.19       1.6
P1        54    11.16       1.8
P1        54    11.22       2.6

The lowest of them:
P1; a 6.927, b 9.839, c 10.594, α 64.7, β 73.2, γ 70.0
Na 0.555 0.107 0.813
Na 0.128 0.876 0.894
Na 0.906 0.102 0.145
Na 0.481 0.874 0.215
Li 0.079 0.542 0.838
Li 0.602 0.462 0.862
Li 0.415 0.552 0.166
Li 0.934 0.470 0.193
Li 0.747 0.552 0.493
Li 0.288 0.462 0.522
Li 0.204 0.120 0.479
Li 0.796 0.869 0.558
Ti 0.338 0.761 0.593
Ti 0.349 0.256 0.102
Ti 0.686 0.252 0.429
Ti 0.008 0.260 0.757
Si 0.685 0.737 0.929
Si 0.019 0.734 0.274
F 0.320 0.918 0.418
F 0.238 0.102 0.118
F 0.349 0.607 0.776
F 0.141 0.415 0.723
F 0.433 0.608 0.511
F 0.111 0.411 0.034
F 0.223 0.105 0.843
F 0.259 0.918 0.662
F 0.540 0.277 0.598
F 0.940 0.726 0.907
F 0.067 0.750 0.620
F 0.469 0.282 0.915
F 0.668 0.872 0.765
F 0.584 0.088 0.463
F 0.698 0.602 0.097
F 0.471 0.413 0.071
F 0.759 0.594 0.864
F 0.452 0.406 0.355
F 0.576 0.101 0.167
F 0.620 0.878 0.993
F 0.871 0.281 0.928
F 0.273 0.728 0.246
F 0.436 0.734 0.959
F 0.813 0.272 0.247
F 0.992 0.875 0.115
F 0.886 0.106 0.791
F 0.041 0.591 0.435
F 0.808 0.414 0.395
F 0.095 0.598 0.197
F 0.777 0.417 0.684
F 0.915 0.107 0.506
F 0.948 0.869 0.347
F 0.220 0.256 0.281
F 0.622 0.744 0.575
F 0.771 0.726 0.303
F 0.143 0.261 0.578
Na has 6 F at 2.18–2.40 Å; Li has 5 or 6 F at 1.91–2.34 Å; Ti has 6 F at 1.83–1.90 Å; Si has 6 F at 1.67–1.71 Å.

The lowest of them:
C2; a 17.817, b 8.604, c 9.875, α 90.0, β 123.1, γ 90.0
Na 4c 0.312 0.309 0.568
Na 4c 0.500 0.889 0.749
Na 4c 0.198 0.803 0.954
Na 4c 0.141 0.143 0.638
Li 4c 0.346 0.652 0.841
Li 2a 0.000 0.682 0.000
Li 2b 0.000 0.708 0.500
Ti 4c 0.005 0.994 0.770
Si 4c 0.336 0.993 0.828
Si 4c 0.166 0.511 0.669
F 4c 0.033 0.157 0.380
F 4c 0.049 0.854 0.405
F 4c 0.397 0.502 0.758
F 4c 0.246 0.987 0.638
F 4c 0.386 0.852 0.784
F 4c 0.383 0.131 0.776
F 4c 0.123 0.655 0.722
F 4c 0.259 0.505 0.858
F 4c 0.117 0.378 0.721
F 4c 0.203 0.364 0.608
F 4c 0.222 0.639 0.626
F 4c 0.074 0.528 0.480
F 4c 0.428 0.010 0.018
F 4c 0.297 0.849 0.888
F 4c 0.283 0.126 0.870
F 4c 0.109 0.983 0.772
F 4c 0.444 0.642 0.069
F 4c 0.453 0.333 0.083
Na has 6 F at 2.19–2.60 Å; Li has 6 F at 1.95–2.13 Å; Ti has 6 F at 1.85–1.88 Å; Si has 6 F at 1.68–1.69 Å.
